# Inelastic neutron scattering: K6Rb6Tl6Hg7Au7F32, polymorph S36

The nominal charges in K6Rb6Tl6Hg7Au7F32 are K +1, Rb +1, Tl +1, Hg +1, Au +1 and F -1.

Inelastic neutron scattering of polymorph S36: peaks of a powder's coherent one-phonon spectrum at 20 K, from the learned potential's phonons, averaged over Q from 2 to 10 1/Å
A peak is a bin, 0.77 meV wide, that stands over three combined standard errors above the dip between it and any higher one. The search starts after the first bin that lies wholly above 0.1 THz, and at most the ten highest are listed.
| Energy (meV) | THz | S (fm² per meV and atom) | Standard error of S over ten batches of directions |
| --- | --- | --- | --- |
| 3.5 | 0.84 | 0.4313 | ±0.0061 |
| 11.9 | 2.88 | 0.1442 | ±0.0014 |
| 17.3 | 4.18 | 0.1153 | ±0.0013 |
| 21.1 | 5.11 | 0.1095 | ±0.0007 |
| 23.4 | 5.67 | 0.0799 | ±0.0007 |
| 25.8 | 6.23 | 0.0677 | ±0.0008 |
| 27.3 | 6.60 | 0.0733 | ±0.0009 |
| 28.8 | 6.97 | 0.0714 | ±0.0009 |
| 31.1 | 7.53 | 0.0433 | ±0.0008 |
| 35.7 | 8.64 | 0.0396 | ±0.0007 |

Limits and warnings
The bars cover the sampling alone. Incoherent scattering, absorption, scattering by several phonons and the modes' widths are left out, as is which Q and E an instrument can reach.
For these phonons DFT's structure of S36 was relaxed afresh in the learned potential, which changed it by 1.5% in volume and up to 1.04 Å in an atom's place. The phonons are those of the result, which can differ from the search's structure too.
In S36 42% of the rms force at 300 K isn't harmonic, so its values at that temperature and above are rough.
No separate long-range electric term is added to the phonons, so the splitting of longitudinal from transverse optical modes is missing at Γ and rough near it.
Neutrons are strongly absorbed by natural Hg, and that absorption is left out.

Wall time and hardware
The phonons, the pair distributions and the neutron spectra together, in the learned potential, for S36 (64 atoms in the cell): 132 s on one H100 and 20 CPU cores, both shared with up to five other calculations.
